# Excerpts of the DFT runs: TiMn2Se4O2

Calculated with VASP (r²SCAN+rVV10).

The nominal charges in TiMn2Se4O2 are Ti +4, Mn +4, Se -2 and O -2.

VASP, the last line of OSZICAR for every state that had DFT:
polymorph S24, state S24, 18 atoms: 1 F= -.25599857E+03 E0= -.25599204E+03  d E =-.130689E-01  mag=    18.2303
    E0 / atoms = -255.99204 / 18 = -14.22178 eV
polymorph S10, state S10, 36 atoms: 1 F= -.51150846E+03 E0= -.51149002E+03  d E =-.368938E-01  mag=    38.0001
    E0 / atoms = -511.49002 / 36 = -14.20806 eV
polymorph S18, state S18, 36 atoms: 1 F= -.51147631E+03 E0= -.51146467E+03  d E =-.232651E-01  mag=    38.0001
    E0 / atoms = -511.46467 / 36 = -14.20735 eV
polymorph S11, state S11, 18 atoms: 1 F= -.25544408E+03 E0= -.25544408E+03  d E =-.270815E-19  mag=    20.0001
    E0 / atoms = -255.44408 / 18 = -14.19134 eV
polymorph F1, state F1-1, 18 atoms: 1 F= -.25540643E+03 E0= -.25540643E+03  d E =-.950271E-20  mag=    19.9994
    E0 / atoms = -255.40643 / 18 = -14.18925 eV
polymorph S15, state S15, 18 atoms: 1 F= -.25541266E+03 E0= -.25540549E+03  d E =-.143358E-01  mag=    19.6278
    E0 / atoms = -255.40549 / 18 = -14.18919 eV
polymorph S12, state S12, 36 atoms: 1 F= -.51079172E+03 E0= -.51079172E+03  d E =-.262036E-14  mag=    39.9995
    E0 / atoms = -510.79172 / 36 = -14.18866 eV
polymorph S3, state S3, 54 atoms: 1 F= -.76611480E+03 E0= -.76611480E+03  d E =-.205475E-12  mag=    59.9993
    E0 / atoms = -766.11480 / 54 = -14.18731 eV
polymorph S9, state S9, 36 atoms: 1 F= -.51072984E+03 E0= -.51072984E+03  d E =-.136254E-13  mag=    39.9997
    E0 / atoms = -510.72984 / 36 = -14.18694 eV
polymorph S2, state S2, 18 atoms: 1 F= -.25535921E+03 E0= -.25535921E+03  d E =-.956169E-17  mag=    20.0008
    E0 / atoms = -255.35921 / 18 = -14.18662 eV
polymorph F2, state F2-1, 54 atoms: 1 F= -.76607166E+03 E0= -.76607166E+03  d E =-.199589E-14  mag=    59.9987
    E0 / atoms = -766.07166 / 54 = -14.18651 eV
polymorph F2, state F2-3, 54 atoms: 1 F= -.76590367E+03 E0= -.76590367E+03  d E =-.403059E-12  mag=    59.9989
    E0 / atoms = -765.90367 / 54 = -14.18340 eV
polymorph S26, state S26, 18 atoms: 1 F= -.25527415E+03 E0= -.25526879E+03  d E =-.107104E-01  mag=    19.7372
    E0 / atoms = -255.26879 / 18 = -14.18160 eV
polymorph F2, state F2-7, 54 atoms: 1 F= -.76579530E+03 E0= -.76579530E+03  d E =-.117368E-06  mag=    59.9993
    E0 / atoms = -765.79530 / 54 = -14.18139 eV
polymorph S27, state S27, 18 atoms: 1 F= -.25520859E+03 E0= -.25520845E+03  d E =-.283525E-03  mag=    19.9940
    E0 / atoms = -255.20845 / 18 = -14.17825 eV
polymorph F1, state F1-SQS, 36 atoms: 1 F= -.50655839E+03 E0= -.50653890E+03  d E =-.389687E-01  mag=    36.0006
    E0 / atoms = -506.53890 / 36 = -14.07052 eV

VASP's OSZICAR for state S24:
       N       E                     dE             d eps       ncg     rms          rms(c)
DAV:   1     0.349746749107E+04    0.34975E+04   -0.71546E+04 32688   0.195E+03
DAV:   2     0.509653439011E+03   -0.29878E+04   -0.28700E+04 46688   0.111E+03
DAV:   3    -0.183901749142E+03   -0.69356E+03   -0.64698E+03 54688   0.648E+02
DAV:   4    -0.310704582323E+03   -0.12680E+03   -0.11851E+03 56576   0.359E+02
DAV:   5    -0.335398787979E+03   -0.24694E+02   -0.23464E+02 56576   0.182E+02
DAV:   6    -0.341289031078E+03   -0.58902E+01   -0.56016E+01 56576   0.962E+01    0.466E+01
DAV:   7    -0.258809385976E+03    0.82480E+02   -0.15945E+02 50616   0.171E+02    0.345E+01
DAV:   8    -0.257268515654E+03    0.15409E+01   -0.63872E+01 52280   0.142E+02    0.296E+01
DAV:   9    -0.253425724638E+03    0.38428E+01   -0.40994E+01 53680   0.535E+01    0.170E+01
DAV:  10    -0.254515632200E+03   -0.10899E+01   -0.48150E+00 55856   0.255E+01    0.138E+01
DAV:  11    -0.255856519679E+03   -0.13409E+01   -0.17133E+00 54768   0.189E+01    0.658E+00
DAV:  12    -0.255784726221E+03    0.71793E-01   -0.16213E+00 54024   0.145E+01    0.498E+00
DAV:  13    -0.255961229090E+03   -0.17650E+00   -0.44717E-01 54816   0.119E+01    0.278E+00
DAV:  14    -0.255980733396E+03   -0.19504E-01   -0.51021E-01 52536   0.144E+01    0.185E+00
DAV:  15    -0.255994567234E+03   -0.13834E-01   -0.10852E-01 54784   0.618E+00    0.763E-01
DAV:  16    -0.255999274268E+03   -0.47070E-02   -0.46038E-02 55712   0.253E+00    0.488E-01
DAV:  17    -0.255998969957E+03    0.30431E-03   -0.73575E-03 55400   0.146E+00    0.244E-01
DAV:  18    -0.255998590072E+03    0.37988E-03   -0.27461E-03 54784   0.115E+00    0.158E-01
DAV:  19    -0.255998591851E+03   -0.17785E-05   -0.14232E-03 56392   0.587E-01    0.670E-02
DAV:  20    -0.255998566329E+03    0.25522E-04   -0.37165E-04 52232   0.269E-01    0.394E-02
DAV:  21    -0.255998553310E+03    0.13019E-04   -0.11855E-04 46728   0.144E-01    0.321E-02
DAV:  22    -0.255998579252E+03   -0.25942E-04   -0.12241E-05 29104   0.853E-02    0.104E-02
DAV:  23    -0.255998574684E+03    0.45682E-05   -0.15809E-05 30296   0.628E-02
   1 F= -.25599857E+03 E0= -.25599204E+03  d E =-.130689E-01  mag=    18.2303

VASP's OUTCAR for state S24, positions and forces, with the atoms in the order O O O O Ti Ti Mn Mn Mn Mn Se Se Se Se Se Se Se Se:
 POSITION                                       TOTAL-FORCE (eV/Angst)
 -----------------------------------------------------------------------------------
      0.83513      2.06498      6.43695         0.000327     -0.009462     -0.009967
      2.66734      7.09642      7.41688        -0.000998      0.023801     -0.005093
      2.66514      3.15758      7.80436        -0.000825     -0.004741     -0.000293
      0.82908      4.96438      6.63983         0.006203      0.012043     -0.024266
      0.81519      3.68411      7.84826         0.000784      0.007606      0.023962
      2.67954      1.51365      6.67732         0.000045      0.002114      0.030916
      4.23642      1.84058     12.42174        -0.004279     -0.005815      0.027327
      2.68805      5.57977      5.94562         0.001116      0.004731      0.006593
      2.64763      6.81853      9.46501         0.000237     -0.002846      0.022021
      0.87276      2.32880      4.19940         0.001296     -0.011721     -0.034121
      1.51943      6.19267      1.46081         0.000078     -0.003352     -0.027182
      2.38949      3.61526     12.82307        -0.016580     -0.018221      0.037837
      2.72877      3.96412      3.95271        -0.003256     -0.044775      0.032682
      0.79699      5.11142      9.91276         0.000697     -0.037130     -0.012726
      2.36634      7.28153     13.12777        -0.010743      0.040156      0.005788
      1.68180      1.52996      1.26056         0.030117      0.004189     -0.028967
      0.78539      1.44120      9.90007        -0.003216      0.035716     -0.024093
      2.73843      7.61090      4.24235        -0.001002      0.007705     -0.020418
 -----------------------------------------------------------------------------------
    total drift:                               -0.001781      0.005721      0.000721
